# A pull to the peak of the stress for F1-1: BaReMo5

Its self-consistent runs, the preliminary ones and those for corrections included. Energies and band edges depend on the cutoff and k-points, and different programs and functionals share no zero
| Program | Functional | Cutoff (eV) | Cell | Å³/atom | k-points | Energy (eV) | Pressure (GPa) | Largest force (eV/Å) |
| --- | --- | --- | --- | --- | --- | --- | --- | --- |
| Our DFT code | r2scan+rvv10 | 500 | Ba6Mo30Re6 | 21.639 | 15 | −250021.88872 | −0.001 | 0.0038 |
| Our DFT code | r2scan+rvv10 | 500 | Ba6Mo30Re6 | 21.639 | 25 | −250021.93181 | −0.007 | 0.0433 |
| Our DFT code | r2scan+rvv10 | 500 | Ba6Mo30Re6 | 21.733 | 30 | −250021.86567 | −0.797 | 0.0016 |
| Our DFT code | r2scan+rvv10 | 500 | Ba6Mo30Re6 | 21.974 | 30 | −250021.78657 | −1.904 | 0.0015 |
| Our DFT code | r2scan+rvv10 | 500 | Ba6Mo30Re6 | 21.925 | 30 | −250021.85865 | −0.836 | 0.0013 |
| Our DFT code | r2scan+rvv10 | 500 | Ba6Mo30Re6 | 21.654 | 30 | −250021.86703 | −0.630 | 0.0007 |
| Our DFT code | r2scan+rvv10 | 500 | Ba6Mo30Re6 | 21.681 | 30 | −250021.08213 | −2.322 | 0.0014 |
| Our DFT code | r2scan+rvv10 | 500 | Ba6Mo30Re6 | 21.633 | 30 | −250021.08553 | −2.501 | 0.0002 |
| Our DFT code | r2scan+rvv10 | 500 | Ba6Mo30Re6 | 21.560 | 30 | −250018.78634 | −4.480 | 0.0012 |
| Our DFT code | r2scan+rvv10 | 500 | Ba6Mo30Re6 | 21.608 | 30 | −250018.78830 | −4.675 | 0.0016 |
| Our DFT code | r2scan+rvv10 | 500 | Ba6Mo30Re6 | 21.534 | 30 | −250015.30264 | −6.036 | 0.0067 |
| Our DFT code | r2scan+rvv10 | 500 | Ba6Mo30Re6 | 21.987 | 30 | −250015.30725 | −6.516 | 0.0030 |
| Our DFT code | r2scan+rvv10 | 500 | Ba6Mo30Re6 | 21.800 | 30 | −250015.31634 | −6.461 | 0.0059 |
| Our DFT code | r2scan+rvv10 | 500 | Ba6Mo30Re6 | 21.957 | 30 | −250011.01823 | −7.609 | 0.0073 |
| Our DFT code | r2scan+rvv10 | 500 | Ba6Mo30Re6 | 22.048 | 30 | −250011.01951 | −7.791 | 0.0035 |
| Our DFT code | r2scan+rvv10 | 500 | Ba6Mo30Re6 | 22.265 | 30 | −250006.07272 | −8.738 | 0.0026 |
| Our DFT code | r2scan+rvv10 | 500 | Ba6Mo30Re6 | 22.317 | 30 | −250006.07344 | −8.857 | 0.0031 |
| Our DFT code | r2scan+rvv10 | 500 | Ba6Mo30Re6 | 22.557 | 30 | −250000.72628 | −9.367 | 0.0033 |
| Our DFT code | r2scan+rvv10 | 500 | Ba6Mo30Re6 | 22.616 | 30 | −250000.72723 | −9.499 | 0.0017 |
| Our DFT code | r2scan+rvv10 | 500 | Ba6Mo30Re6 | 22.889 | 30 | −249995.21728 | −9.752 | 0.0038 |
| Our DFT code | r2scan+rvv10 | 500 | Ba6Mo30Re6 | 22.885 | 30 | −249995.21854 | −9.849 | 0.0035 |
| Our DFT code | r2scan+rvv10 | 500 | Ba6Mo30Re6 | 23.128 | 30 | −249989.67318 | −9.959 | 0.0093 |
| Our DFT code | r2scan+rvv10 | 500 | Ba6Mo30Re6 | 23.344 | 30 | −249984.20226 | −9.729 | 0.0016 |
| Our DFT code | r2scan+rvv10 | 500 | Ba6Mo30Re6 | 23.536 | 30 | −249984.20747 | −9.918 | 0.0055 |
| Our DFT code | r2scan+rvv10 | 500 | Ba6Mo30Re6 | 23.928 | 30 | −249978.90375 | −9.608 | 0.0058 |
